# Phonons of Cu in DFT: SrCoCu3O4

Calculated with VASP (r²SCAN+rVV10) and phonopy.

## The displacements

| Run | Atom | Displacement (Å) | Energy above the undisplaced cell (meV) | Restoring force over displacement (eV/Å²) | Electronic steps |
| --- | --- | --- | --- | --- | --- |
| 1 | Cu 1 | 0.0000 0.0141 0.0141 | 1.58 | 7.951 | 13 |
| 2 | Cu 1 | 0.0000 −0.0141 −0.0141 | 1.59 | 7.951 | 13 |

## The run that the report quotes

```
DAV:   7    -0.284762680151E+03   -0.50650E-04   -0.25358E-04 12124   0.151E-01    0.307E-01
DAV:   8    -0.284762714338E+03   -0.34187E-04   -0.26002E-04 11364   0.131E-01    0.179E-01
DAV:   9    -0.284762711780E+03    0.25577E-05   -0.14607E-04 11484   0.113E-01    0.107E-01
DAV:  10    -0.284762710145E+03    0.16353E-05   -0.59503E-05 11156   0.650E-02    0.612E-02
DAV:  11    -0.284762707949E+03    0.21964E-05   -0.24724E-05 13476   0.451E-02    0.223E-02
DAV:  12    -0.284762708040E+03   -0.91488E-07   -0.81114E-06 10332   0.241E-02    0.936E-03
DAV:  13    -0.284762707640E+03    0.40041E-06   -0.11533E-06  5356   0.103E-02
   1 F= -.28476271E+03 E0= -.28474218E+03  d E =-.410456E-01
```

```
  FREE ENERGIE OF THE ION-ELECTRON SYSTEM (eV)
  ---------------------------------------------------
  free  energy   TOTEN  =      -284.76270764 eV

  energy  without entropy=     -284.72166208  energy(sigma->0) =     -284.74218486
 POSITION                                       TOTAL-FORCE (eV/Angst)
 -----------------------------------------------------------------------------------
      0.00000      0.01414      0.01414        -0.000000     -0.112448     -0.112448
      0.00000      1.78037      1.78037        -0.000000      0.031162      0.031162
      0.00000      3.56073      3.56073        -0.000000      0.027962      0.027962
      1.78037      0.00000      1.78037         0.016095     -0.001357      0.014137
      1.78037      1.78037      3.56073         0.000088      0.001548      0.001394
      1.78037      3.56073      5.34110        -0.015252      0.013516     -0.001123
      3.56073      0.00000      3.56073         0.015252     -0.001123      0.013516
      3.56073      1.78037      5.34110        -0.016095      0.014137     -0.001357
      3.56073      3.56073      7.12146        -0.000088      0.001394      0.001548
      1.78037      1.78037      0.00000         0.016095      0.014137     -0.001357
      1.78037      3.56073      1.78037         0.000088      0.001394      0.001548
      1.78037      5.34110      3.56073        -0.015252     -0.001123      0.013516
      3.56073      1.78037      1.78037         0.000863      0.000629      0.000629
      3.56073      3.56073      3.56073        -0.000992      0.000450      0.000450
      3.56073      5.34110      5.34110        -0.000137     -0.000724     -0.000724
      5.34110      1.78037      3.56073        -0.000000     -0.001904     -0.001772
      5.34110      3.56073      5.34110        -0.000000      0.000625     -0.000744
      5.34110      5.34110      7.12146        -0.000000     -0.000711      0.000888
      3.56073      3.56073      0.00000         0.015252      0.013516     -0.001123
      3.56073      5.34110      1.78037        -0.016095     -0.001357      0.014137
      3.56073      7.12146      3.56073        -0.000088      0.001548      0.001394
      5.34110      3.56073      1.78037        -0.000000     -0.001772     -0.001904
      5.34110      5.34110      3.56073        -0.000000     -0.000744      0.000625
      5.34110      7.12146      5.34110        -0.000000      0.000888     -0.000711
      7.12146      3.56073      3.56073         0.000992      0.000450      0.000450
      7.12146      5.34110      5.34110         0.000137     -0.000724     -0.000724
      7.12146      7.12146      7.12146        -0.000863      0.000629      0.000629
 -----------------------------------------------------------------------------------
    total drift:                                0.000001     -0.001003     -0.001004
```

## Frequencies at the wave vectors that the supercell holds, in THz

(0.000, 0.000, −0.333): 3.17 3.17 7.04

(0.000, −0.333, 0.333): 4.61 6.66 6.73

(0.000, −0.333, −0.333): 4.79 4.79 6.98
